# Local structure and the atoms' vibrations: Li4Fe2SnBr14, polymorph S111

The nominal charges in Li4Fe2SnBr14 are Li +1, Fe +3, Sn +4 and Br -1.

Local structure and the atoms' vibrations of polymorph S111: near contacts, from the learned potential's harmonic phonons
| Pair | Contacts in the primitive cell | Mean length (Å) | Static variance (Å²) | Thermal σ² at 20 K (Å²) | At 300 K | Range of lengths (Å) | Range of σ² at 300 K |
| --- | --- | --- | --- | --- | --- | --- | --- |
| Li–Br | 72 | 2.687 | 0.0025 | 0.0120 | 0.0293 | 2.547 to 2.877 | 0.0194 to 0.0494 |
| Fe–Br | 36 | 2.552 | 0.0077 | 0.0030 | 0.0092 | 2.379 to 2.753 | 0.0041 to 0.0205 |
| Sn–Br | 18 | 2.596 | 0.0009 | 0.0018 | 0.0045 | 2.533 to 2.681 | 0.0034 to 0.0068 |

The atoms' vibrations in S111, where β is the reduced partition function ratio for a nominal isotope one unit heavier than the element's mean mass
| Element | Kinetic energy at 300 K (meV) | Mean force constant (N/m) | 1000 ln β per mass unit at 300 K | At 600 K |
| --- | --- | --- | --- | --- |
| Li | 43.21 | 25 | 21.57 | 5.50 |
| Fe | 41.32 | 115 | 1.73 | 0.44 |
| Br | 39.88 | 71 | 0.53 | 0.13 |
| Sn | 40.95 | 209 | 0.70 | 0.18 |

Limits and warnings
The motion is harmonic, so the peaks are symmetric. These values have no error bar of their own.
The potential has no spins, so magnetic order, its heat capacity and its coupling to the lattice are left out.
In S111 45% of the rms force at 600 K isn't harmonic, so its values at that temperature and above are rough.
For Li in S111 48% of the rms force isn't harmonic at 300 K, so that element's motion is rough from there.
No separate long-range electric term is added to the phonons, so the splitting of longitudinal from transverse optical modes is missing at Γ and rough near it.

Wall time and hardware
The phonons, the pair distributions and the neutron spectra together, in the learned potential, for S111 (63 atoms in the cell): 39 s on one H100 and 20 CPU cores, both shared with up to five other calculations.
